# A search for the first reaction for F3-1: Sr5Ti9Hg3PbO27

Its self-consistent runs, the preliminary ones and those for corrections included. Energies and band edges depend on the cutoff and k-points, and different programs and functionals share no zero
| Program | Functional | Cutoff (eV) | Cell | Å³/atom | k-points | Energy (eV) | Pressure (GPa) | Largest force (eV/Å) |
| --- | --- | --- | --- | --- | --- | --- | --- | --- |
| VASP | r2scan+rvv10 (spin) | 500 | Hg4O4 | 16.745 | 16 | −221.33204 |  | 0.0650 |
| VASP | r2scan+rvv10 | 600 | Hg4O4 | 16.084 | 10 | −221.40338 | 0.040 | 0.0021 |
| VASP | r2scan+rvv10 | 600 | Hg4O4 | 16.084 | 36 | −221.39152 | 0.082 | 0.0040 |
| VASP | r2scan+rvv10 (spin) | 500 | Ti4O8 | 10.222 | 16 | −146.40333 |  | 0.0331 |
| VASP | r2scan+rvv10 | 600 | Ti4O8 | 10.145 | 12 | −146.45188 | 0.024 | 0.0081 |
| VASP | r2scan+rvv10 | 600 | Ti4O8 | 10.145 | 39 | −146.45347 | 0.033 | 0.0082 |
| VASP | r2scan+rvv10 (spin) | 500 | Ti6Pb2O14 | 12.158 | 10 | −348.07839 |  | 0.0840 |
| VASP | r2scan+rvv10 | 600 | Ti6Pb2O14 | 12.046 | 6 | −348.16093 | 0.039 | 0.0186 |
| VASP | r2scan+rvv10 | 600 | Ti6Pb2O14 | 12.046 | 28 | −348.16298 | 0.028 | 0.0180 |
| VASP | r2scan+rvv10 (spin) | 500 | Sr2Ti2O6 | 11.924 | 12 | −138.81966 |  | 0.0113 |
| VASP | r2scan+rvv10 | 600 | Sr2Ti2O6 | 11.824 | 6 | −138.82497 | 0.016 | 0.0024 |
| VASP | r2scan+rvv10 | 600 | Sr2Ti2O6 | 11.824 | 27 | −138.84486 | −0.049 | 0.0079 |
| VASP | r2scan+rvv10 (spin) | 500 | Ti2O4 | 10.403 | 15 | −73.14892 |  | 0.0108 |
| VASP | r2scan+rvv10 | 600 | Ti2O4 | 10.331 | 12 | −73.17050 | 0.100 | 0.0048 |
| VASP | r2scan+rvv10 | 600 | Ti2O4 | 10.331 | 42 | −73.17343 | 0.074 | 0.0068 |
| VASP | r2scan+rvv10 (spin) | 500 | Hg4Pt1 | 25.220 | 7 | −246.38023 |  | 0.0000 |
| VASP | r2scan+rvv10 | 600 | Hg4Pt1 | 24.099 | 8 | −246.36504 | 0.217 | 0.0000 |
| VASP | r2scan+rvv10 (spin) | 500 | Hg4Pt1 | 24.099 | 16 | −246.44695 |  | 0.0000 |
| VASP | r2scan+rvv10 | 500 | Hg4Pt1 | 24.099 | 16 | −246.44695 |  | 0.0000 |
| VASP | r2scan+rvv10 | 600 | Hg4Pt1 | 24.099 | 29 | −246.48363 | 0.969 | 0.0000 |
| VASP | r2scan+rvv10 (spin) | 500 | Hg1Pt3O6 | 11.919 | 12 | −243.19705 |  | 0.1061 |
| VASP | r2scan+rvv10 | 600 | Hg1Pt3O6 | 11.841 | 12 | −243.22194 | 0.065 | 0.0103 |
| VASP | r2scan+rvv10 | 600 | Hg1Pt3O6 | 11.841 | 46 | −243.22173 | 0.071 | 0.0113 |
| VASP | r2scan+rvv10 | 600 | Hg1Pt3O6 | 11.841 | 36 | −243.22166 | 0.080 | 0.0107 |
| VASP | r2scan+rvv10 (spin) | 500 | Pt4Pb2O8 | 13.366 | 19 | −373.93947 |  | 0.1847 |
| VASP | r2scan+rvv10 (spin) | 600 | Pt4Pb2O8 | 13.157 | 26 | −373.98289 | 0.015 | 0.0179 |
| VASP | r2scan+rvv10 | 500 | Pt4Pb2O8 | 13.157 | 42 | −374.00889 |  | 0.0739 |
| VASP | r2scan+rvv10 (spin) | 500 | Pt4Pb2O8 | 13.157 | 42 | −374.00885 |  | 0.0731 |
| VASP | r2scan+rvv10 (spin) | 500 | Pt4Pb2O8 | 13.157 | 42 | −374.00885 |  | 0.0724 |
| VASP | r2scan+rvv10 (spin) | 500 | Pt4Pb2O8 | 13.157 | 42 | −374.00901 |  | 0.0653 |
| VASP | r2scan+rvv10 (spin) | 500 | Pt4Pb2O8 | 13.157 | 42 | −374.00894 |  | 0.0763 |
| VASP | r2scan+rvv10 (spin) | 500 | Pt4Pb2O8 | 13.157 | 42 | −374.00887 |  | 0.0735 |
| VASP | r2scan+rvv10 (spin) | 500 | Pt4Pb2O8 | 13.157 | 42 | −374.00896 |  | 0.0764 |
| VASP | r2scan+rvv10 (spin) | 600 | Pt4Pb2O8 | 13.157 | 128 | −374.10647 | −0.175 | 0.0717 |
| VASP | r2scan+rvv10 (spin) | 600 | Pt4Pb2O8 | 13.157 | 128 | −374.10647 | −0.175 | 0.0718 |
| VASP | r2scan+rvv10 (spin) | 500 | Sr1Ti1O3 | 11.953 | 10 | −69.40312 |  | 0.0000 |
| VASP | r2scan+rvv10 | 600 | Sr1Ti1O3 | 11.838 | 8 | −69.41025 | 0.042 | 0.0000 |
| VASP | r2scan+rvv10 | 600 | Sr1Ti1O3 | 11.838 | 28 | −69.42068 | −0.004 | 0.0000 |
